# More states and competing phases in DFT: Ba12Mg7Be2As6Cl24

DFT here is VASP in r²SCAN+rVV10.

Ba4Mg3As2Cl8, as DFT relaxed it:
Cm; a 26.401, b 4.473, c 7.715, α 90.0, β 90.4, γ 90.0
Ba 2a 0.049 0.500 0.682
Ba 2a 0.452 0.500 0.202
Ba 2a 0.230 0.000 0.685
Ba 2a 0.139 0.500 0.180
Mg 2a 0.316 0.000 0.068
Mg 2a 0.383 0.000 0.715
Mg 2a 0.329 0.500 0.482
As 2a 0.365 0.000 0.368
As 2a 0.328 0.500 0.838
Cl 2a 0.471 0.500 0.597
Cl 2a 0.238 0.500 0.414
Cl 2a 0.122 0.000 0.465
Cl 2a 0.452 0.000 0.922
Cl 2a 0.028 0.500 0.294
Cl 2a 0.223 0.000 0.086
Cl 2a 0.160 0.500 0.796
Cl 2a 0.070 0.000 0.973
Ba has 8 or 9 As/Cl at 3.02–3.62 Å; Mg has 4 As/Cl at 2.41–2.87 Å.

The relaxation of Ba4Mg3As2Cl8 on the coarser k-mesh, printed by the script:
step   energy/eV  volume/Å³  force/(eV/Å)  pressure/GPa  cycles
   1  -234.69792     450.95        0.0901         0.543       9
   2  -234.69732    460.023        0.0927         -0.21      10
   3  -234.70794    455.494        0.0119         0.043      11

VASP's OSZICAR for Ba4Mg3As2Cl8, on the final 5×3×2 k-mesh:
       N       E                     dE             d eps       ncg     rms          rms(c)
DAV:   1    -0.234722807128E+03   -0.23472E+03   -0.43266E+00  3304   0.994E+00    0.234E+00
DAV:   2    -0.234733437471E+03   -0.10630E-01   -0.27410E-01  4568   0.352E+00    0.182E+00
DAV:   3    -0.234726455541E+03    0.69819E-02   -0.55066E-02  4048   0.987E-01    0.266E-01
DAV:   4    -0.234726956376E+03   -0.50083E-03   -0.13175E-02  3792   0.621E-01    0.177E-01
DAV:   5    -0.234726990536E+03   -0.34160E-04   -0.12487E-03  4800   0.228E-01    0.128E-01
DAV:   6    -0.234726990998E+03   -0.46230E-06   -0.21757E-04  3968   0.610E-02    0.539E-02
DAV:   7    -0.234726998702E+03   -0.77038E-05   -0.60878E-05  3912   0.398E-02    0.230E-02
DAV:   8    -0.234726995635E+03    0.30666E-05   -0.74852E-06  2552   0.175E-02
   1 F= -.23472700E+03 E0= -.23472700E+03  d E =-.340624E-30

Ba4MgBe2As2Cl8, as DFT relaxed it:
C2/c; a 35.767, b 7.487, c 7.204, α 90.0, β 91.8, γ 90.0
Ba 8f 0.599 0.244 0.222
Ba 8f 0.801 0.751 0.758
Mg 4e 0.000 0.127 0.250
Be 8f 0.517 0.977 0.122
As 8f 0.545 0.090 0.882
Cl 8f 0.543 0.439 0.485
Cl 8f 0.650 0.995 0.984
Cl 8f 0.852 0.998 0.520
Cl 8f 0.750 0.000 0.499
Ba has 8 As/Cl at 3.13–3.51 Å; Mg has 6 As/Cl at 2.54–2.80 Å; Be has 3 As at 2.16–2.25 Å.

The relaxation of Ba4MgBe2As2Cl8 on the coarser k-mesh, printed by the script:
step   energy/eV  volume/Å³  force/(eV/Å)  pressure/GPa  cycles
   1  -466.93075    953.504        0.0361         0.486       8
   2  -466.93575    972.698        0.0426        -0.249      10
   3  -466.94584    964.191        0.0044         0.037      10

VASP's OSZICAR for Ba4MgBe2As2Cl8, on the final 3×3×2 k-mesh:
       N       E                     dE             d eps       ncg     rms          rms(c)
DAV:   1    -0.466973748357E+03   -0.46697E+03   -0.84235E+00  3680   0.102E+01    0.323E+00
DAV:   2    -0.466989320752E+03   -0.15572E-01   -0.60055E-01  5744   0.361E+00    0.241E+00
DAV:   3    -0.466977184292E+03    0.12136E-01   -0.14692E-01  4840   0.109E+00    0.359E-01
DAV:   4    -0.466975900419E+03    0.12839E-02   -0.29498E-02  5056   0.778E-01    0.266E-01
DAV:   5    -0.466975989708E+03   -0.89290E-04   -0.35956E-03  5336   0.197E-01    0.159E-01
DAV:   6    -0.466976019544E+03   -0.29835E-04   -0.46235E-04  5432   0.709E-02    0.834E-02
DAV:   7    -0.466976046219E+03   -0.26676E-04   -0.12663E-04  4280   0.398E-02    0.263E-02
DAV:   8    -0.466976042457E+03    0.37628E-05   -0.26907E-05  3448   0.199E-02
   1 F= -.46697604E+03 E0= -.46697604E+03  d E =-.542485E-12

Ba2Mg2BeAs2Cl4, as DFT relaxed it:
P-1; a 6.780, b 7.270, c 12.590, α 76.6, β 78.1, γ 87.5
Ba 2i 0.450 0.185 0.658
Ba 2i 0.072 0.298 0.348
Mg 2i 0.092 0.882 0.094
Mg 2i 0.507 0.736 0.948
Be 2i 0.898 0.618 0.029
As 2i 0.284 0.136 0.929
As 2i 0.196 0.537 0.083
Cl 2i 0.750 0.502 0.498
Cl 2i 0.748 0.011 0.487
Cl 2i 0.104 0.896 0.279
Cl 2i 0.459 0.751 0.757
Ba has 7 As/Cl at 3.06–3.34 Å; Mg has 4 As/Cl at 2.37–2.80 Å; Be has 3 As at 2.21–2.27 Å.

The relaxation of Ba2Mg2BeAs2Cl4 on the coarser k-mesh, printed by the script:
step   energy/eV  volume/Å³  force/(eV/Å)  pressure/GPa  cycles
   1  -277.12357    588.048          0.09          0.38       9
   2  -277.11181    599.806        0.0964        -0.011      11
   3  -277.13484    590.793        0.0149        -0.006      11

VASP's OSZICAR for Ba2Mg2BeAs2Cl4, on the final 4×4×2 k-mesh:
       N       E                     dE             d eps       ncg     rms          rms(c)
DAV:   1    -0.277170720210E+03   -0.27717E+03   -0.54150E+00  4840   0.102E+01    0.242E+00
DAV:   2    -0.277171767382E+03   -0.10472E-02   -0.35290E-01  7136   0.354E+00    0.178E+00
DAV:   3    -0.277162986566E+03    0.87808E-02   -0.12040E-01  6344   0.119E+00    0.369E-01
DAV:   4    -0.277161031422E+03    0.19551E-02   -0.21274E-02  6200   0.882E-01    0.218E-01
DAV:   5    -0.277160918693E+03    0.11273E-03   -0.30017E-03  7112   0.235E-01    0.109E-01
DAV:   6    -0.277160904562E+03    0.14130E-04   -0.41624E-04  7096   0.819E-02    0.592E-02
DAV:   7    -0.277160883819E+03    0.20743E-04   -0.88408E-05  5712   0.439E-02    0.182E-02
DAV:   8    -0.277160879835E+03    0.39838E-05   -0.38107E-05  5328   0.206E-02
   1 F= -.27716088E+03 E0= -.27716088E+03  d E =-.105512E-10

BaMgAsCl, as DFT relaxed it:
R-3m; a 4.615, b 4.615, c 37.556, α 90.0, β 90.0, γ 120.0
Ba 6c 0.333 0.667 0.268
Mg 6c 0.667 0.333 0.142
As 6c 0.667 0.333 0.213
Cl 6c 0.000 0.000 0.305
Ba has 7 As/Cl at 3.01–3.52 Å; Mg has 4 As at 2.67–2.78 Å.

The relaxation of BaMgAsCl on the coarser k-mesh, printed by the script:
step   energy/eV  volume/Å³  force/(eV/Å)  pressure/GPa  cycles
   1  -117.13111    228.958        0.0538         0.419       9
   2   -117.1298    233.566        0.0474        -0.346       9
   3  -117.13411    230.928         0.004         0.033       9

VASP's OSZICAR for BaMgAsCl, on the final 6×6×2 k-mesh:
       N       E                     dE             d eps       ncg     rms          rms(c)
DAV:   1    -0.117154921135E+03   -0.11715E+03   -0.23304E+00  2448   0.106E+01    0.149E+00
DAV:   2    -0.117150672780E+03    0.42484E-02   -0.14102E-01  3296   0.349E+00    0.106E+00
DAV:   3    -0.117146546742E+03    0.41260E-02   -0.48615E-02  3160   0.121E+00    0.200E-01
DAV:   4    -0.117146142040E+03    0.40470E-03   -0.84980E-03  3000   0.787E-01    0.147E-01
DAV:   5    -0.117146133037E+03    0.90025E-05   -0.67441E-04  3376   0.175E-01    0.833E-02
DAV:   6    -0.117146124130E+03    0.89078E-05   -0.91063E-05  3240   0.617E-02    0.411E-02
DAV:   7    -0.117146117838E+03    0.62918E-05   -0.35727E-05  2616   0.322E-02    0.756E-03
DAV:   8    -0.117146116710E+03    0.11276E-05   -0.80554E-06  2376   0.182E-02
   1 F= -.11714612E+03 E0= -.11714612E+03  d E =-.145914E-30
